# A search for the easiest sulfiding for S1: Mn3Sn2SO9

Its self-consistent runs, the preliminary ones and those for corrections included. Energies and band edges depend on the cutoff and k-points, and different programs and functionals share no zero
| Program | Functional | Cutoff (eV) | Cell | Å³/atom | k-points | Energy (eV) | Pressure (GPa) | Largest force (eV/Å) |
| --- | --- | --- | --- | --- | --- | --- | --- | --- |
| VASP | r2scan+rvv10 (spin) | 500 | Mn16O24 | 10.415 | 4 | −453.12808 |  | 4.1524 |
| VASP | r2scan+rvv10 (spin) | 600 | Mn16O24 | 10.373 | 4 | −480.54117 | −0.029 | 0.0261 |
| VASP | r2scan+rvv10 (spin) | 500 | Mn16O24 | 10.373 | 7 | −478.94469 |  | 0.3851 |
| VASP | r2scan+rvv10 (spin) | 500 | Mn16O24 | 10.373 | 7 | −480.37016 |  | 0.0351 |
| VASP | r2scan+rvv10 (spin) | 500 | Mn16O24 | 10.373 | 14 | −479.34915 |  | 0.3776 |
| VASP | r2scan+rvv10 (spin) | 600 | Mn16O24 | 10.334 | 10 | −479.89244 | −0.001 | 0.0186 |
| VASP | r2scan+rvv10 (spin) | 600 | Mn16O24 | 10.373 | 11 | −480.52871 | −0.056 | 0.0249 |
| VASP | r2scan+rvv10 (spin) | 600 | Mn16O24 | 10.334 | 21 | −479.89214 | 0.018 | 0.0180 |
| VASP | r2scan+rvv10 (spin) | 500 | Mn1S2 | 19.612 | 17 | −34.07931 |  | 0.0379 |
| VASP | r2scan+rvv10 (spin) | 600 | Mn1S2 | 18.336 | 17 | −34.11608 | −0.089 | 0.0013 |
| VASP | r2scan+rvv10 (spin) | 600 | Mn1S2 | 18.296 | 24 | −34.11694 | 0.001 | 0.0048 |
| VASP | r2scan+rvv10 (spin) | 600 | Mn1S2 | 18.296 | 69 | −34.12774 | −0.049 | 0.0078 |
| VASP | r2scan+rvv10 (spin) | 500 | Mn2S4 | 18.296 | 34 | −68.14546 |  | 0.1055 |
| VASP | r2scan+rvv10 (spin) | 500 | Mn1S2 | 18.296 | 29 | −34.11404 |  | 0.0067 |
| VASP | r2scan+rvv10 (spin) | 500 | Mn1S2 | 18.296 | 28 | −34.11141 |  | 0.0088 |
| VASP | r2scan+rvv10 (spin) | 500 | Mn2S4 | 18.296 | 16 | −68.22315 |  | 0.0239 |
| VASP | r2scan+rvv10 (spin) | 500 | Mn2S4 | 18.296 | 36 | −68.14168 |  | 0.1007 |
| VASP | r2scan+rvv10 (spin) | 500 | Mn4S8 | 18.296 | 8 | −136.44601 |  | 0.0182 |
| VASP | r2scan+rvv10 (spin) | 600 | Mn1S2 | 18.296 | 56 | −34.12763 | −0.041 | 0.0070 |
| VASP | r2scan+rvv10 (spin) | 500 | Mn1S2 | 19.612 | 54 | −34.09372 |  | 0.0431 |
| VASP | r2scan+rvv10 (spin) | 500 | Mn2S4 | 19.612 | 92 | −68.11306 |  | 0.1629 |
| VASP | r2scan+rvv10 (spin) | 500 | Mn1S2 | 19.612 | 69 | −34.09368 |  | 0.0434 |
| VASP | r2scan+rvv10 (spin) | 500 | Sn2O4 | 12.091 | 15 | −83.33456 |  | 0.0493 |
| VASP | r2scan+rvv10 | 600 | Sn2O4 | 12.022 | 12 | −83.33614 | −0.017 | 0.0026 |
| VASP | r2scan+rvv10 | 600 | Sn2O4 | 12.022 | 42 | −83.34061 | 0.068 | 0.0047 |
| VASP | r2scan+rvv10 (spin) | 500 | Mn4S4O16 | 12.329 | 9 | −229.85658 |  | 0.2133 |
| VASP | r2scan+rvv10 (spin) | 600 | Mn4S4O16 | 12.118 | 6 | −230.04717 | −0.018 | 0.0132 |
| VASP | r2scan+rvv10 (spin) | 500 | Mn4S4O16 | 12.118 | 9 | −229.92734 |  | 0.0521 |
| VASP | r2scan+rvv10 (spin) | 500 | Mn4S4O16 | 12.118 | 9 | −229.89858 |  | 0.0365 |
| VASP | r2scan+rvv10 (spin) | 500 | Mn4S4O16 | 12.118 | 9 | −229.91688 |  | 0.0459 |
| VASP | r2scan+rvv10 (spin) | 500 | Mn4S4O16 | 12.118 | 9 | −229.94240 |  | 0.0603 |
| VASP | r2scan+rvv10 (spin) | 600 | Mn4S4O16 | 12.118 | 24 | −230.09184 | −0.092 | 0.0395 |
| VASP | r2scan+rvv10 | 600 | S1H2 | 650.000 | 1 | −14.82476 | −0.001 | 0.0001 |
| VASP | r2scan+rvv10 | 600 | S1H2 | 650.000 | 1 | −14.82476 | −0.001 | 0.0002 |
| VASP | r2scan+rvv10 | 600 | O1H2 | 650.000 | 1 | −15.06425 | −0.002 | 0.0013 |
| VASP | r2scan+rvv10 | 600 | O1H2 | 650.000 | 1 | −15.06427 | −0.002 | 0.0012 |
| VASP | r2scan+rvv10 (spin) | 500 | Sn12O24 | 12.013 | 6 | −499.65001 |  | 0.0407 |
| VASP | r2scan+rvv10 | 600 | Sn12O24 | 11.934 | 6 | −499.66321 | 0.077 | 0.0116 |
| VASP | r2scan+rvv10 | 600 | Sn12O24 | 11.934 | 18 | −499.67825 | 0.056 | 0.0099 |
| VASP | r2scan+rvv10 (spin) | 500 | Mn6O8 | 11.164 | 8 | −171.78652 |  | 0.0314 |
| VASP | r2scan+rvv10 (spin) | 600 | Mn6O8 | 11.203 | 8 | −171.84265 | −0.045 | 0.0087 |
| VASP | r2scan+rvv10 (spin) | 600 | Mn6O8 | 11.203 | 21 | −171.84266 | −0.047 | 0.0091 |
| VASP | r2scan+rvv10 (spin) | 500 | Mn6O8 | 11.203 | 12 | −172.09129 |  | 0.2439 |
| VASP | r2scan+rvv10 (spin) | 500 | Mn6O8 | 11.203 | 12 | −171.78901 |  | 0.0216 |
| VASP | r2scan+rvv10 (spin) | 500 | Mn6O8 | 11.203 | 12 | −172.17919 |  | 0.1268 |
| VASP | r2scan+rvv10 (spin) | 500 | Mn6O8 | 11.203 | 18 | −172.27455 |  | 0.2001 |
| VASP | r2scan+rvv10 (spin) | 600 | Mn6O8 | 11.008 | 8 | −172.36943 | 0.025 | 0.0119 |
| VASP | r2scan+rvv10 (spin) | 500 | Mn16O24 | 10.423 | 4 | −480.34633 |  | 0.1769 |
| VASP | r2scan+rvv10 (spin) | 600 | Mn16O24 | 10.372 | 4 | −480.54134 | 0.009 | 0.0132 |
| VASP | r2scan+rvv10 (spin) | 500 | Mn16O24 | 10.372 | 7 | −478.93839 |  | 0.3873 |
| VASP | r2scan+rvv10 (spin) | 500 | Mn16O24 | 10.372 | 7 | −480.36989 |  | 0.0307 |
| VASP | r2scan+rvv10 (spin) | 500 | Mn16O24 | 10.372 | 11 | −479.34976 |  | 0.3776 |
| VASP | r2scan+rvv10 (spin) | 600 | Mn16O24 | 10.372 | 11 | −480.52896 | −0.013 | 0.0168 |
| VASP | r2scan+rvv10 (spin) | 500 | Sn4Mn4O16 | 10.534 | 8 | −302.06195 |  | 0.0980 |
| VASP | r2scan+rvv10 (spin) | 600 | Sn4Mn4O16 | 10.441 | 8 | −302.14802 | 0.194 | 0.0077 |
| VASP | r2scan+rvv10 | 500 | Sn4Mn4O16 | 10.441 | 8 | −293.02109 |  | 0.5427 |
| VASP | r2scan+rvv10 (spin) | 500 | Sn4Mn4O16 | 10.441 | 8 | −302.07316 |  | 0.0187 |
| VASP | r2scan+rvv10 (spin) | 500 | Sn4Mn4O16 | 10.441 | 8 | −302.02552 |  | 0.0551 |
| VASP | r2scan+rvv10 (spin) | 500 | Sn4Mn4O16 | 10.441 | 8 | −302.06979 |  | 0.0268 |
| VASP | r2scan+rvv10 (spin) | 600 | Sn4Mn4O16 | 10.441 | 24 | −302.15059 | 0.155 | 0.0084 |
